# A search for the full decomposition for S1: MnSnN6O18

Its self-consistent runs, the preliminary ones and those for corrections included. Energies and band edges depend on the cutoff and k-points, and different programs and functionals share no zero
| Program | Functional | Cutoff (eV) | Cell | Å³/atom | k-points | Energy (eV) | Pressure (GPa) | Largest force (eV/Å) |
| --- | --- | --- | --- | --- | --- | --- | --- | --- |
| VASP | r2scan+rvv10 (spin) | 500 | O8 | 12.975 | 12 | −45.84282 |  | 0.6843 |
| VASP | r2scan+rvv10 (spin) | 600 | O8 | 16.454 | 12 | −46.56325 | 0.070 | 0.0352 |
| VASP | r2scan+rvv10 (spin) | 600 | O8 | 16.393 | 9 | −46.56359 | 0.007 | 0.0042 |
| VASP | r2scan+rvv10 | 500 | O8 | 16.393 | 9 | −40.87265 |  | 0.2181 |
| VASP | r2scan+rvv10 (spin) | 500 | O8 | 16.393 | 9 | −46.54343 |  | 0.1065 |
| VASP | r2scan+rvv10 (spin) | 500 | O8 | 16.393 | 9 | −46.54144 |  | 0.0978 |
| VASP | r2scan+rvv10 (spin) | 500 | O16 | 16.393 | 9 | −93.06973 |  | 0.0946 |
| VASP | r2scan+rvv10 (spin) | 500 | O16 | 16.393 | 10 | −93.08538 |  | 0.0902 |
| VASP | r2scan+rvv10 (spin) | 600 | O8 | 16.393 | 26 | −46.56325 | −0.108 | 0.0045 |
| VASP | r2scan+rvv10 (spin) | 500 | O8 | 12.975 | 24 | −45.84319 |  | 0.6848 |
| VASP | r2scan+rvv10 (spin) | 500 | O8 | 12.975 | 24 | −46.15198 |  | 0.6853 |
| VASP | r2scan+rvv10 (spin) | 500 | O16 | 12.975 | 22 | −92.15458 |  | 0.7489 |
| VASP | r2scan+rvv10 (spin) | 500 | N6O12 | 13.943 | 4 | −126.93005 |  | 0.2889 |
| VASP | r2scan+rvv10 | 600 | N6O12 | 12.153 | 4 | −127.19616 | 0.095 | 0.0228 |
| VASP | r2scan+rvv10 | 600 | N6O12 | 12.153 | 11 | −127.19592 | −0.113 | 0.0236 |
| VASP | r2scan+rvv10 (spin) | 500 | Sn4Mn4O16 | 10.534 | 8 | −302.06199 |  | 0.0970 |
| VASP | r2scan+rvv10 (spin) | 600 | Sn4Mn4O16 | 10.446 | 8 | −302.14793 | 0.064 | 0.0059 |
| VASP | r2scan+rvv10 | 500 | Sn4Mn4O16 | 10.446 | 8 | −293.01881 |  | 0.5461 |
| VASP | r2scan+rvv10 (spin) | 500 | Sn4Mn4O16 | 10.446 | 8 | −302.07310 |  | 0.0176 |
| VASP | r2scan+rvv10 (spin) | 500 | Sn4Mn4O16 | 10.446 | 8 | −302.02545 |  | 0.0531 |
| VASP | r2scan+rvv10 (spin) | 500 | Sn4Mn4O16 | 10.446 | 8 | −302.06970 |  | 0.0252 |
| VASP | r2scan+rvv10 (spin) | 600 | Sn4Mn4O16 | 10.446 | 24 | −302.15066 | 0.057 | 0.0071 |
| VASP | r2scan+rvv10 (spin) | 500 | Mn2O4 | 9.216 | 24 | −67.52365 |  | 0.0808 |
| VASP | r2scan+rvv10 (spin) | 600 | Mn2O4 | 9.145 | 24 | −67.55967 | 0.190 | 0.0027 |
| VASP | r2scan+rvv10 (spin) | 600 | Mn2O4 | 9.145 | 84 | −67.56318 | 0.190 | 0.0009 |
| VASP | r2scan+rvv10 | 500 | Mn2O4 | 9.145 | 36 | −64.30268 |  | 0.3755 |
| VASP | r2scan+rvv10 (spin) | 500 | Mn2O4 | 9.145 | 36 | −67.52875 |  | 0.0042 |
| VASP | r2scan+rvv10 (spin) | 500 | Mn2O4 | 9.145 | 36 | −67.63208 |  | 0.0850 |
| VASP | r2scan+rvv10 (spin) | 500 | Mn4O8 | 9.145 | 20 | −135.22789 |  | 0.2880 |
| VASP | r2scan+rvv10 (spin) | 500 | Mn2O4 | 9.145 | 40 | −67.52808 |  | 0.0040 |
| VASP | r2scan+rvv10 (spin) | 500 | Mn4O8 | 9.145 | 30 | −135.19733 |  | 0.1274 |
| VASP | r2scan+rvv10 (spin) | 500 | Mn2O4 | 9.145 | 39 | −67.52843 |  | 0.0041 |
| VASP | r2scan+rvv10 (spin) | 500 | Mn4O8 | 9.145 | 26 | −135.25944 |  | 0.0904 |
| VASP | r2scan+rvv10 (spin) | 500 | Mn4O8 | 9.145 | 36 | −135.24292 |  | 0.0984 |
| VASP | r2scan+rvv10 (spin) | 500 | Mn2O4 | 9.145 | 46 | −67.52791 |  | 0.0040 |
| VASP | r2scan+rvv10 (spin) | 600 | Mn4O8 | 9.107 | 8 | −135.30203 | 0.198 | 0.0148 |
| VASP | r2scan+rvv10 (spin) | 600 | Mn2O4 | 9.145 | 84 | −67.66625 | −1.633 | 0.0807 |
| VASP | r2scan+rvv10 (spin) | 500 | Sn4N16O48 | 13.207 | 5 | −551.78454 |  | 0.3441 |
| VASP | r2scan+rvv10 | 600 | Sn4N16O48 | 12.518 | 3 | −552.18328 | −0.004 | 0.0174 |
| VASP | r2scan+rvv10 | 600 | Sn4N16O48 | 12.518 | 15 | −552.18338 | −0.157 | 0.0182 |
| VASP | r2scan+rvv10 (spin) | 500 | Mn1N1 | 9.319 | 16 | −26.23013 |  | 0.0000 |
| VASP | r2scan+rvv10 (spin) | 600 | Mn1N1 | 9.189 | 47 | −26.25809 | 0.049 | 0.0000 |
| VASP | r2scan+rvv10 (spin) | 500 | Mn2N2 | 9.189 | 144 | −52.73777 |  | 0.0000 |
| VASP | r2scan+rvv10 (spin) | 500 | Mn1N1 | 9.189 | 104 | −26.24740 |  | 0.0000 |
| VASP | r2scan+rvv10 (spin) | 500 | Mn1N1 | 9.189 | 84 | −26.24663 |  | 0.0000 |
| VASP | r2scan+rvv10 (spin) | 500 | Mn2N2 | 9.189 | 144 | −51.90912 |  | 0.0000 |
| VASP | r2scan+rvv10 (spin) | 500 | Mn4N4 | 9.189 | 89 | −105.03356 |  | 0.0000 |
| VASP | r2scan+rvv10 (spin) | 500 | Mn1N1 | 9.189 | 119 | −26.24866 |  | 0.0000 |
| VASP | r2scan+rvv10 (spin) | 500 | Mn4N4 | 9.189 | 98 | −104.74776 |  | 0.8234 |
| VASP | r2scan+rvv10 (spin) | 600 | Mn2N2 | 9.164 | 30 | −52.77361 | −0.189 | 0.0000 |
| VASP | r2scan+rvv10 (spin) | 600 | Mn2N2 | 9.164 | 275 | −52.75892 | −0.918 | 0.0000 |
| VASP | r2scan+rvv10 (spin) | 500 | Sn6N8 | 13.177 | 4 | −217.73994 |  | 0.0009 |
| VASP | r2scan+rvv10 | 600 | Sn6N8 | 13.103 | 4 | −217.76719 | 0.037 | 0.0017 |
| VASP | r2scan+rvv10 | 600 | Sn6N8 | 13.103 | 10 | −217.82064 | 0.167 | 0.0064 |
